# Tests for magnetic moments: BaZn3Au5

BaZn3Au5 is treated as an alloy, with no charges.

Our DFT code, spin-polarised r²SCAN, polymorph F1 (state F1-1), seeded moments: parallel (some lines and columns)
Crystal: 18 atoms, lattice volume = 352.437 Å³
Starting moments: Σ|m| = 18 μB on 18 of 18 sites
SCF iter   1: F=-163317.290218 eV  dr2=2.67e2  M=2.914 μB ∫|m|=3.030 μB
SCF iter   2: F=-163483.653326 eV  dr2=5.90e1  M=1.203 μB ∫|m|=1.289 μB
SCF iter  10: F=-163525.750339 eV  dr2=2.56e-3  M=0.002 μB ∫|m|=0.026 μB
SCF iter  19: F=-163525.751537 eV  dr2=1.50e-8  M=-0.000 μB ∫|m|=0.000 μB
SCF converged after 19 iterations
Magnetization: -0.0000 μB (141.0000 up, 141.0000 down)
Absolute magnetization: 0.0000 μB (∫|ρ↑−ρ↓|, with the PAW one-centre terms)
E sigma→0 (E₀):  -163525.739974 eV

Our DFT code, spin-polarised r²SCAN, polymorph F1 (state F1-1), seeded moments: opposed 1 (some lines and columns)
Crystal: 18 atoms, lattice volume = 352.437 Å³
Starting moments: Σ|m| = 18 μB on 18 of 18 sites
SCF iter   1: F=-163320.403587 eV  dr2=2.63e2  M=0.447 μB ∫|m|=4.011 μB
SCF iter   2: F=-163485.884703 eV  dr2=5.62e1  M=0.040 μB ∫|m|=2.001 μB
SCF iter  11: F=-163525.751089 eV  dr2=4.10e-4  M=-0.000 μB ∫|m|=0.007 μB
SCF iter  20: F=-163525.751537 eV  dr2=2.25e-9  M=0.000 μB ∫|m|=0.000 μB
SCF converged after 20 iterations
Magnetization: 0.0000 μB (141.0000 up, 141.0000 down)
Absolute magnetization: 0.0000 μB (∫|ρ↑−ρ↓|, with the PAW one-centre terms)
E sigma→0 (E₀):  -163525.739974 eV

Our DFT code, spin-polarised r²SCAN, polymorph F1 (state F1-1), seeded moments: opposed 2 (some lines and columns)
Crystal: 18 atoms, lattice volume = 352.437 Å³
Starting moments: Σ|m| = 18 μB on 18 of 18 sites
SCF iter   1: F=-163319.544320 eV  dr2=2.64e2  M=-0.846 μB ∫|m|=3.569 μB
SCF iter   2: F=-163486.677101 eV  dr2=5.51e1  M=-0.057 μB ∫|m|=1.772 μB
SCF iter  11: F=-163525.751112 eV  dr2=3.01e-4  M=0.001 μB ∫|m|=0.011 μB
SCF iter  20: F=-163525.751537 eV  dr2=2.07e-9  M=-0.000 μB ∫|m|=0.000 μB
SCF converged after 20 iterations
Magnetization: -0.0000 μB (141.0000 up, 141.0000 down)
Absolute magnetization: 0.0000 μB (∫|ρ↑−ρ↓|, with the PAW one-centre terms)
E sigma→0 (E₀):  -163525.739974 eV

Fixed total moments in r²SCAN, polymorph F1 (state F1-1)
M (μB a cell)  E (eV)         above M = 0 (meV a cell)
0.45           -163525.72124  18.73
0.9            -163525.66497  75.01
1.8            -163525.47265  267.32
3.6            -163524.85515  884.82
7.2            -163521.63106  4108.92
